# Phonons of EuZnBr4 in DFT: BaEuZnBr6

Calculated with VASP (r²SCAN+rVV10) and phonopy.

## The displacements

| Run | Atom | Displacement (Å) | Energy above the undisplaced cell (meV) | Restoring force over displacement (eV/Å²) | Electronic steps |
| --- | --- | --- | --- | --- | --- |
| 1 | Zn 1 | 0.0121 0.0000 0.0159 | 1.27 | 6.017 | 42 |
| 2 | Zn 1 | 0.0121 0.0159 0.0000 | 1.16 | 5.946 | 42 |
| 3 | Br 9 | 0.0121 0.0000 0.0159 | 0.71 | 3.542 | 42 |
| 4 | Br 9 | 0.0121 0.0000 −0.0159 | 0.72 | 3.732 | 43 |
| 5 | Br 9 | 0.0121 0.0159 0.0000 | 1.12 | 6.064 | 43 |
| 6 | Br 25 | 0.0121 0.0000 0.0159 | 0.39 | 2.012 | 42 |
| 7 | Br 25 | 0.0121 0.0000 −0.0159 | 1.31 | 6.357 | 42 |
| 8 | Br 25 | 0.0121 0.0159 0.0000 | 0.48 | 3.281 | 42 |
| 9 | Eu 41 | 0.0121 0.0000 0.0159 | 0.67 | 3.151 | 46 |
| 10 | Eu 41 | 0.0121 0.0159 0.0000 | 0.83 | 3.874 | 42 |
| 11 | Zn 1 | −0.0121 0.0000 −0.0159 | 1.27 | 6.620 | 42 |
| 12 | Br 9 | −0.0121 0.0000 −0.0159 | 0.70 | 3.523 | 43 |
| 13 | Br 9 | −0.0121 0.0000 0.0159 | 0.76 | 3.739 | 44 |
| 14 | Br 9 | −0.0121 −0.0159 0.0000 | 1.25 | 5.820 | 42 |
| 15 | Br 25 | −0.0121 0.0000 −0.0159 | 0.41 | 1.996 | 42 |
| 16 | Br 25 | −0.0121 0.0000 0.0159 | 1.29 | 6.740 | 42 |
| 17 | Br 25 | −0.0121 −0.0159 0.0000 | 0.82 | 3.157 | 43 |
| 18 | Eu 41 | −0.0121 0.0000 −0.0159 | 0.59 | 3.173 | 42 |
| 19 | Eu 41 | −0.0121 −0.0159 0.0000 | 0.66 | 3.847 | 43 |
| 20 | Zn 1 | −0.0121 −0.0159 0.0000 | 1.17 | 5.905 | 43 |

## The run that the report quotes

```
DAV:  36    -0.877539368188E+03   -0.94369E-05   -0.78020E-05  7292   0.105E-02    0.203E-02
DAV:  37    -0.877539373426E+03   -0.52388E-05   -0.55653E-05  7376   0.118E-02    0.115E-02
DAV:  38    -0.877539377782E+03   -0.43558E-05   -0.40055E-05  7016   0.882E-03    0.674E-03
DAV:  39    -0.877539381918E+03   -0.41360E-05   -0.29150E-05  6908   0.929E-03    0.928E-03
DAV:  40    -0.877539384131E+03   -0.22126E-05   -0.21012E-05  6724   0.746E-03    0.788E-03
DAV:  41    -0.877539385664E+03   -0.15333E-05   -0.15236E-05  6744   0.711E-03    0.855E-03
DAV:  42    -0.877539386667E+03   -0.10032E-05   -0.11140E-05  6676   0.577E-03
   1 F= -.87753939E+03 E0= -.87753939E+03  d E =-.213363E-24  mag=    56.0000
```

```
  FREE ENERGIE OF THE ION-ELECTRON SYSTEM (eV)
  ---------------------------------------------------
  free  energy   TOTEN  =      -877.53938667 eV

  energy  without entropy=     -877.53938667  energy(sigma->0) =     -877.53938667
 POSITION                                       TOTAL-FORCE (eV/Angst)
 -----------------------------------------------------------------------------------
      9.27141      4.88109      3.23076        -0.000674      0.000312     -0.003589
      9.27141      4.88109     -6.49588        -0.001514      0.003556     -0.002129
      1.85428      0.00000      1.63256         0.000200     -0.002981      0.000527
      9.27141      0.00000      1.63256        -0.002156     -0.003154      0.001530
     12.97997      4.88109      6.49588         0.001745     -0.003192      0.002347
     12.97997      4.88109     -3.23076         0.001065     -0.002543      0.001752
     12.97997      0.00000     -1.63256         0.004485      0.001697      0.000412
      5.56284      0.00000     -1.63256        -0.069840      0.014822      0.048807
     19.73735      7.80118     -0.43526        -0.001343     -0.000562      0.001512
     12.32022      7.80118     -0.43526        -0.009393     -0.006806      0.010996
     12.32022      6.84210      5.29858        -0.001265      0.000934     -0.001865
     12.32022      6.84210     -4.42806        -0.000590      0.000403     -0.003034
      6.22259      2.92008     -4.42806         0.001361     -0.001158     -0.002778
     13.63972      2.92008     -4.42806         0.000870     -0.000812     -0.002161
      6.22259      1.96101     -0.43526        -0.005291      0.015146      0.016735
     13.63972      1.96101     -0.43526         0.000314      0.000199      0.002098
      9.93115      1.96101      0.43526         0.001082      0.000924     -0.002662
      2.51403      1.96101      0.43526         0.000226      0.000645     -0.002031
      9.93115      2.92008      4.42806         0.000649     -0.000211      0.002339
      9.93115      2.92008     -5.29858         0.000533     -0.001225      0.003055
      8.61166      6.84210      4.42806        -0.003305      0.008906      0.008941
     16.02879      6.84210      4.42806        -0.000845      0.000465      0.002425
      8.61166      7.80118      0.43526        -0.001753     -0.000494     -0.001710
     16.02879      7.80118      0.43526         0.000898     -0.002277      0.000097
     14.92767      9.38133     -2.98504         0.113519     -0.013373     -0.087803
     14.93980      9.38133      6.72570         0.001624      0.012362     -0.001392
     14.93980      5.26195     -1.86238         0.004259     -0.011887      0.001799
      7.52267      5.26195     -1.86238         0.003938     -0.012488      0.001623
     11.02014      4.50024      7.86426        -0.004069      0.014078      0.001601
     11.02014      4.50024     -1.86238        -0.003818      0.011537      0.001809
      3.60302      0.38085     -3.00094        -0.011988     -0.010091     -0.001808
     11.02014      0.38085     -3.00094        -0.016681     -0.013443     -0.005230
      7.31158      0.38085     -6.72570        -0.003552     -0.012958      0.007571
      7.31158      0.38085      3.00094        -0.003451     -0.012254      0.002043
     14.72871      4.50024      1.86238        -0.003732      0.011783     -0.001752
      7.31158      4.50024      1.86238        -0.002460      0.013405     -0.000524
     11.23123      5.26195      1.86238         0.002837     -0.012596     -0.000936
     11.23123      5.26195     -7.86426         0.003565     -0.012100     -0.001677
     11.23123      9.38133      3.00094         0.003393      0.012231      0.002267
     18.64836      9.38133      3.00094         0.004018      0.012223      0.001770
     13.54718      7.32164      2.43166        -0.004802      0.000758     -0.002519
     13.54718      7.32164     -7.29498        -0.004694     -0.000601     -0.000405
     12.41276      2.44055      2.43166         0.003410      0.000508      0.000105
      4.99563      2.44055      2.43166         0.005447     -0.000493     -0.003225
      8.70420      2.44055      7.29498         0.005447     -0.001443     -0.000312
      8.70420      2.44055     -2.43166         0.001348      0.002688      0.002618
     17.25574      7.32164     -2.43166        -0.006757     -0.002022      0.001635
      9.83862      7.32164     -2.43166        -0.002260      0.001578      0.001130
 -----------------------------------------------------------------------------------
    total drift:                               -0.000453      0.000158      0.000113
```

## Frequencies at the wave vectors that the supercell holds, in THz

(0.500, 0.500, 0.500): 1.04 1.04 1.07 1.07 1.25 1.25 1.36 1.36 1.37 1.37 1.46 1.46 1.49 1.49 1.56 1.56 1.86 1.86 1.93 1.93 1.97 1.97 2.05 2.05 2.09 2.09 2.33 2.33 2.49 2.49 2.51 2.51 2.70 2.70 2.72 2.72 2.82 2.82 2.93 2.93 2.98 2.98 3.13 3.13 3.20 3.20 3.32 3.32 3.59 3.59 3.61 3.61 3.67 3.67 3.79 3.79 5.28 5.28 5.52 5.52 5.94 5.94 6.18 6.18 6.20 6.20 6.54 6.54 7.16 7.16 7.43 7.43
